# A search for the first reaction for F1-1: Rb3Li2Tl2Ag2Sb9O27

Its self-consistent runs, the preliminary ones and those for corrections included. Energies and band edges depend on the cutoff and k-points, and different programs and functionals share no zero
| Program | Functional | Cutoff (eV) | Cell | Å³/atom | k-points | Energy (eV) | Pressure (GPa) | Largest force (eV/Å) |
| --- | --- | --- | --- | --- | --- | --- | --- | --- |
| VASP | r2scan+rvv10 (spin) | 500 | Li4Sb4O12 | 10.848 | 10 | −224.69783 |  | 0.0241 |
| VASP | r2scan+rvv10 | 600 | Li4Sb4O12 | 10.734 | 8 | −224.71576 | 0.009 | 0.0071 |
| VASP | r2scan+rvv10 | 600 | Li4Sb4O12 | 10.734 | 24 | −224.71937 | 0.138 | 0.0096 |
| VASP | r2scan+rvv10 (spin) | 500 | Rb2Sb2O6 | 16.749 | 8 | −134.83339 |  | 0.0420 |
| VASP | r2scan+rvv10 | 600 | Rb2Sb2O6 | 16.376 | 5 | −134.85540 | 0.080 | 0.0120 |
| VASP | r2scan+rvv10 | 600 | Rb2Sb2O6 | 16.376 | 35 | −134.85615 | 0.088 | 0.0104 |
| VASP | r2scan+rvv10 (spin) | 500 | Rb4Sb8O22 | 15.872 | 6 | −451.38309 |  | 0.0727 |
| VASP | r2scan+rvv10 | 600 | Rb4Sb8O22 | 15.664 | 4 | −451.41830 | 0.104 | 0.0286 |
| VASP | r2scan+rvv10 | 600 | Rb4Sb8O22 | 15.664 | 17 | −451.42134 | 0.107 | 0.0163 |
| VASP | r2scan+rvv10 (spin) | 500 | Tl4Sb4O16 | 12.644 | 8 | −435.24542 |  | 0.0970 |
| VASP | r2scan+rvv10 | 600 | Tl4Sb4O16 | 12.521 | 8 | −435.26666 | 0.024 | 0.0085 |
| VASP | r2scan+rvv10 | 600 | Tl4Sb4O16 | 12.521 | 25 | −435.28038 | 0.013 | 0.0082 |
| VASP | r2scan+rvv10 (spin) | 500 | Tl2Sb2O6 | 18.069 | 8 | −204.62091 |  | 0.0564 |
| VASP | r2scan+rvv10 | 600 | Tl2Sb2O6 | 17.316 | 5 | −204.64824 | 0.068 | 0.0053 |
| VASP | r2scan+rvv10 | 600 | Tl2Sb2O6 | 17.316 | 35 | −204.64903 | 0.048 | 0.0064 |
| VASP | r2scan+rvv10 (spin) | 500 | Sb4O8 | 12.907 | 13 | −166.10136 |  | 0.0462 |
| VASP | r2scan+rvv10 | 600 | Sb4O8 | 12.703 | 12 | −166.12634 | 0.122 | 0.0137 |
| VASP | r2scan+rvv10 | 600 | Sb4O8 | 12.703 | 42 | −166.12334 | 0.084 | 0.0152 |
| VASP | r2scan+rvv10 (spin) | 500 | Rb2Sb2H8O10 | 11.768 | 14 | −198.77006 |  | 0.1945 |
| VASP | r2scan+rvv10 | 600 | Rb2Sb2H8O10 | 11.031 | 7 | −198.89809 | 0.014 | 0.0193 |
| VASP | r2scan+rvv10 | 600 | Rb2Sb2H8O10 | 11.031 | 51 | −198.89932 | −0.074 | 0.0177 |
